# Ordering by a cluster expansion and Monte Carlo: NaTi3Al3Br4Cl18

DFT here is VASP in r²SCAN+rVV10.

## The cells

The lattice of NaTi3Al3Br4Cl18 (F3), in its primitive cell (Å, degrees and fractional coordinates), with the shared sites' fillings Cl 0.818, Br 0.182
P1; a 9.370, b 13.313, c 15.563, α 69.9, β 75.6, γ 83.3
Na 0.646 0.647 0.982
Al 0.991 0.751 0.881
Al 0.003 0.018 0.073
Al 0.395 0.367 0.110
Ti 0.022 0.721 0.523
Ti 0.642 0.123 0.364
Ti 0.551 0.931 0.716
Cl/Br 0.770 0.000 0.110
Cl/Br 0.793 0.714 0.604
Cl/Br 0.408 0.406 0.229
Cl/Br 0.565 0.220 0.457
Cl/Br 0.129 0.859 0.522
Cl/Br 0.435 0.201 0.126
Cl/Br 0.144 0.656 0.980
Cl/Br 0.493 0.790 0.845
Cl/Br 0.436 0.977 0.988
Cl/Br 0.476 0.904 0.603
Cl/Br 0.818 0.814 0.968
Cl/Br 0.790 0.948 0.677
Cl/Br 0.451 0.049 0.358
Cl/Br 0.178 0.102 0.568
Cl/Br 0.130 0.864 0.775
Cl/Br 0.748 0.225 0.223
Cl/Br 0.802 0.997 0.416
Cl/Br 0.445 0.079 0.736
Cl/Br 0.053 0.218 0.355
Cl/Br 0.096 0.113 0.126
Cl/Br 0.906 0.635 0.842
Cl/Br 0.154 0.383 0.093
Na 0.602 0.144 0.982
Al 0.949 0.199 0.843
Al 0.030 0.531 0.112
Al 0.347 0.856 0.119
Ti 0.055 0.237 0.489
Ti 0.613 0.643 0.374
Ti 0.485 0.421 0.742
Cl/Br 0.811 0.509 0.108
Cl/Br 0.829 0.242 0.571
Cl/Br 0.360 0.888 0.240
Cl/Br 0.540 0.755 0.452
Cl/Br 0.158 0.386 0.462
Cl/Br 0.419 0.696 0.117
Cl/Br 0.092 0.058 0.917
Cl/Br 0.391 0.287 0.871
Cl/Br 0.511 0.473 0.979
Cl/Br 0.458 0.386 0.620
Cl/Br 0.855 0.275 0.946
Cl/Br 0.721 0.432 0.730
Cl/Br 0.421 0.568 0.370
Cl/Br 0.140 0.573 0.589
Cl/Br 0.098 0.288 0.721
Cl/Br 0.729 0.727 0.230
Cl/Br 0.762 0.520 0.444
Cl/Br 0.373 0.574 0.746
Cl/Br 0.022 0.733 0.378
Cl/Br 0.063 0.559 0.231
Cl/Br 0.780 0.120 0.821
Cl/Br 0.101 0.850 0.119

The last line of VASP's OSZICAR on the fine mesh, in eV for the primitive cell
F3-1, 58 atoms: 1 F= -.54925425E+03 E0= -.54925425E+03  d E =-.204401E-58
F3-168, 58 atoms: 1 F= -.54917181E+03 E0= -.54917181E+03  d E =-.989631E-44
F3-315, 58 atoms: 1 F= -.54915374E+03 E0= -.54915374E+03  d E =-.176785E-20
O4, 58 atoms: 1 F= -.54909740E+03 E0= -.54909740E+03  d E =-.701363E-50
O5, 58 atoms: 1 F= -.54908298E+03 E0= -.54908298E+03  d E =-.115464E-32
F3-652, 58 atoms: 1 F= -.54907445E+03 E0= -.54907445E+03  d E =-.193879E-26
O7, 58 atoms: 1 F= -.54907184E+03 E0= -.54907184E+03  d E =-.744651E-20
F3-552, 58 atoms: 1 F= -.54906606E+03 E0= -.54906606E+03  d E =-.100791E-44
O9, 58 atoms: 1 F= -.54904868E+03 E0= -.54904868E+03  d E =-.688307E-42
F3-751, 58 atoms: 1 F= -.54904557E+03 E0= -.54904557E+03  d E =-.162299E-17
O11, 58 atoms: 1 F= -.54904162E+03 E0= -.54904162E+03  d E =-.971647E-51
O12, 58 atoms: 1 F= -.54903474E+03 E0= -.54903474E+03  d E =-.230739E-48
O13, 58 atoms: 1 F= -.54902458E+03 E0= -.54902458E+03  d E =-.345190E-25
O14, 58 atoms: 1 F= -.54895944E+03 E0= -.54895944E+03  d E =-.109051E-13
O15, 58 atoms: 1 F= -.54887187E+03 E0= -.54887187E+03  d E =-.277450E-16

Orderings in DFT, in meV per atom from the lowest. Those without an earlier name are named O with their rank
| Ordering | Atoms | Space group | Volume (Å³/atom) | Gap in r²SCAN+rVV10 (eV) | DFT | Predicted with it left out |
| --- | --- | --- | --- | --- | --- | --- |
| F3-1 | 58 | P1 | 29.98 | 2.909 | 0.00 | 1.04 |
| F3-168 | 58 | P1 | 30.15 | 2.847 | 1.42 | 1.08 |
| F3-315 | 58 | P1 | 30.21 | 3.037 | 1.73 | 2.93 |
| O4 | 58 | P1 | 30.16 | 2.901 | 2.70 | 2.32 |
| O5 | 58 | P1 | 30.20 | 2.795 | 2.95 | 2.45 |
| F3-652 | 58 | P1 | 30.23 | 2.810 | 3.10 | 2.52 |
| O7 | 58 | P1 | 30.30 | 2.749 | 3.15 | 2.87 |
| F3-552 | 58 | P1 | 30.39 | 2.830 | 3.24 | 3.35 |
| O9 | 58 | P1 | 30.31 | 2.828 | 3.54 | 3.77 |
| F3-751 | 58 | P1 | 30.27 | 2.944 | 3.60 | 3.91 |
| O11 | 58 | P1 | 30.25 | 2.865 | 3.67 | 3.13 |
| O12 | 58 | P1 | 30.20 | 2.869 | 3.78 | 3.80 |
| O13 | 58 | P1 | 30.17 | 2.782 | 3.96 | 3.73 |
| O14 | 58 | P1 | 30.22 | 2.629 | 5.08 | 4.98 |
| O15 | 58 | P1 | 30.20 | 2.927 | 6.59 | 6.93 |

## The lowest new orderings as DFT relaxed them

O4: a 9.310, b 13.235, c 15.665, α 69.5, β 75.6, γ 82.7
Na 0.648 0.644 0.983
Al 0.995 0.750 0.880
Al 0.003 0.019 0.072
Al 0.393 0.366 0.106
Ti 0.022 0.725 0.527
Ti 0.643 0.128 0.360
Ti 0.555 0.927 0.718
Cl 0.771 0.001 0.107
Cl 0.793 0.714 0.608
Cl 0.407 0.400 0.224
Cl 0.574 0.228 0.448
Cl 0.123 0.865 0.527
Cl 0.432 0.200 0.120
Cl 0.143 0.661 0.984
Cl 0.496 0.787 0.846
Cl 0.437 0.978 0.987
Cl 0.482 0.904 0.605
Cl 0.815 0.816 0.961
Cl 0.793 0.943 0.683
Br 0.434 0.051 0.359
Cl 0.180 0.106 0.573
Cl 0.136 0.863 0.775
Cl 0.746 0.224 0.218
Cl 0.799 0.998 0.413
Br 0.441 0.086 0.736
Br 0.049 0.222 0.353
Cl 0.094 0.110 0.127
Br 0.916 0.619 0.840
Cl 0.152 0.386 0.089
Na 0.602 0.141 0.982
Al 0.946 0.202 0.846
Al 0.031 0.534 0.112
Al 0.350 0.856 0.114
Ti 0.049 0.238 0.497
Ti 0.624 0.638 0.367
Ti 0.485 0.425 0.749
Cl 0.809 0.513 0.113
Cl 0.824 0.236 0.579
Cl 0.367 0.886 0.233
Br 0.537 0.748 0.458
Cl 0.142 0.391 0.472
Cl 0.422 0.698 0.110
Cl 0.091 0.062 0.918
Cl 0.393 0.289 0.873
Cl 0.511 0.473 0.977
Br 0.461 0.393 0.618
Cl 0.848 0.274 0.950
Cl 0.720 0.436 0.739
Br 0.422 0.561 0.358
Cl 0.145 0.579 0.591
Cl 0.092 0.294 0.727
Cl 0.738 0.729 0.227
Cl 0.774 0.510 0.432
Cl 0.369 0.577 0.754
Br 0.022 0.738 0.376
Cl 0.073 0.558 0.227
Cl 0.781 0.123 0.823
Cl 0.104 0.851 0.116
Energy 2.70 meV per atom.

O5: a 9.336, b 13.311, c 15.552, α 69.8, β 75.1, γ 82.9
Na 0.646 0.647 0.982
Al 0.990 0.750 0.881
Al 0.008 0.016 0.074
Al 0.391 0.370 0.109
Ti 0.023 0.719 0.519
Ti 0.644 0.124 0.358
Ti 0.544 0.927 0.720
Cl 0.776 0.000 0.111
Cl 0.793 0.721 0.597
Cl 0.407 0.408 0.225
Br 0.555 0.231 0.451
Br 0.142 0.863 0.515
Cl 0.434 0.205 0.126
Cl 0.142 0.653 0.979
Cl 0.486 0.786 0.848
Cl 0.441 0.975 0.990
Cl 0.479 0.904 0.605
Cl 0.817 0.814 0.968
Br 0.798 0.943 0.684
Cl 0.456 0.046 0.354
Cl 0.180 0.100 0.570
Cl 0.134 0.861 0.776
Cl 0.751 0.224 0.217
Cl 0.804 0.001 0.413
Cl 0.439 0.075 0.740
Cl 0.054 0.216 0.356
Cl 0.103 0.107 0.128
Cl 0.904 0.636 0.842
Cl 0.150 0.382 0.095
Na 0.602 0.138 0.990
Al 0.954 0.198 0.846
Al 0.027 0.532 0.112
Al 0.351 0.854 0.118
Ti 0.057 0.234 0.490
Ti 0.618 0.647 0.370
Ti 0.474 0.429 0.741
Cl 0.807 0.511 0.110
Br 0.818 0.242 0.579
Cl 0.363 0.884 0.239
Cl 0.544 0.755 0.451
Br 0.163 0.393 0.460
Cl 0.422 0.697 0.114
Cl 0.096 0.057 0.919
Br 0.374 0.286 0.875
Cl 0.504 0.477 0.978
Cl 0.450 0.398 0.618
Br 0.861 0.284 0.954
Br 0.725 0.439 0.729
Cl 0.427 0.576 0.362
Cl 0.130 0.571 0.593
Cl 0.100 0.281 0.722
Cl 0.737 0.731 0.227
Cl 0.763 0.521 0.438
Cl 0.362 0.580 0.748
Cl 0.030 0.725 0.377
Cl 0.064 0.561 0.226
Cl 0.782 0.119 0.830
Cl 0.106 0.849 0.118
Energy 2.95 meV per atom.

## Every temperature

Canonical Monte Carlo (mchammer), cooling 16 boxes of 4×4×2 cells with 1408 shared sites, for about 100 kept sweeps at each temperature. Energies are from the lowest ordering in DFT, and ± is the standard error over the boxes. Vibrations are left out. The random limit, as the mean of 60 random fillings of one box, has 7.85 meV per atom (its height over that ordering's fitted energy varies by ± 0.66 over refits), and an entropy of 0.3597 k per atom, from which the rest is integrated. Its error grows on cooling, and can take it below zero
| T (K) | Energy (meV/atom) | Heat capacity (k per shared site) | Entropy (k/atom) | Free energy (meV/atom) |
| --- | --- | --- | --- | --- |
| 40000 | 7.79 ± 0.01 | 0.000 ± 0.000 | 0.3597 | −1232.01 |
| 16000 | 7.69 ± 0.01 | 0.000 ± 0.000 | 0.3596 | −488.16 |
| 9000 | 7.60 ± 0.01 | 0.000 ± 0.000 | 0.3595 | −271.25 |
| 6000 | 7.46 ± 0.01 | 0.001 ± 0.000 | 0.3593 | −178.32 |
| 4000 | 7.25 ± 0.01 | 0.002 ± 0.000 | 0.3588 | −116.43 |
| 3000 | 7.06 ± 0.01 | 0.004 ± 0.000 | 0.3582 | −85.53 |
| 2400 | 6.87 ± 0.01 | 0.006 ± 0.000 | 0.3573 | −67.04 |
| 2000 | 6.67 ± 0.01 | 0.009 ± 0.000 | 0.3563 | −54.73 |
| 1700 | 6.49 ± 0.01 | 0.012 ± 0.000 | 0.3552 | −45.54 |
| 1450 | 6.25 ± 0.01 | 0.015 ± 0.001 | 0.3534 | −37.90 |
| 1200 | 5.97 ± 0.00 | 0.023 ± 0.001 | 0.3509 | −30.31 |
| 1050 | 5.71 ± 0.01 | 0.028 ± 0.001 | 0.3481 | −25.80 |
| 900 | 5.40 ± 0.01 | 0.038 ± 0.001 | 0.3445 | −21.32 |
| 780 | 5.08 ± 0.01 | 0.043 ± 0.002 | 0.3400 | −17.78 |
| 680 | 4.73 ± 0.00 | 0.057 ± 0.002 | 0.3345 | −14.87 |
| 600 | 4.43 ± 0.01 | 0.063 ± 0.003 | 0.3289 | −12.58 |
| 520 | 4.04 ± 0.01 | 0.076 ± 0.003 | 0.3209 | −10.34 |
| 450 | 3.64 ± 0.01 | 0.087 ± 0.005 | 0.3113 | −8.43 |
| 390 | 3.25 ± 0.00 | 0.095 ± 0.006 | 0.3004 | −6.85 |
| 340 | 2.88 ± 0.01 | 0.111 ± 0.003 | 0.2887 | −5.58 |
| 300 | 2.57 ± 0.01 | 0.127 ± 0.006 | 0.2772 | −4.60 |
| 260 | 2.21 ± 0.00 | 0.135 ± 0.006 | 0.2624 | −3.67 |
| 225 | 1.90 ± 0.01 | 0.145 ± 0.006 | 0.2475 | −2.90 |
| 195 | 1.60 ± 0.00 | 0.158 ± 0.004 | 0.2307 | −2.28 |
| 170 | 1.35 ± 0.00 | 0.161 ± 0.004 | 0.2150 | −1.80 |
| 164 | 1.29 ± 0.00 | 0.169 ± 0.003 | 0.2104 | −1.69 |
| 158 | 1.22 ± 0.00 | 0.160 ± 0.003 | 0.2055 | −1.58 |
| 152 | 1.16 ± 0.00 | 0.163 ± 0.003 | 0.2008 | −1.47 |
| 145 | 1.08 ± 0.00 | 0.172 ± 0.003 | 0.1947 | −1.35 |
| 139 | 1.01 ± 0.00 | 0.167 ± 0.003 | 0.1892 | −1.25 |
| 133 | 0.95 ± 0.00 | 0.173 ± 0.003 | 0.1836 | −1.16 |
| 125 | 0.85 ± 0.00 | 0.177 ± 0.004 | 0.1750 | −1.03 |
| 120 | 0.80 ± 0.00 | 0.174 ± 0.003 | 0.1698 | −0.96 |
| 114 | 0.73 ± 0.00 | 0.168 ± 0.005 | 0.1629 | −0.87 |
| 105 | 0.63 ± 0.00 | 0.168 ± 0.004 | 0.1522 | −0.75 |
| 101 | 0.58 ± 0.00 | 0.169 ± 0.003 | 0.1474 | −0.70 |
| 90 | 0.46 ± 0.00 | 0.168 ± 0.004 | 0.1325 | −0.57 |
| 75 | 0.31 ± 0.00 | 0.133 ± 0.005 | 0.1106 | −0.41 |
| 62 | 0.19 ± 0.00 | 0.114 ± 0.007 | 0.0915 | −0.29 |
| 50 | 0.10 ± 0.00 | 0.098 ± 0.008 | 0.0727 | −0.21 |
| 40 | 0.05 ± 0.00 | 0.070 ± 0.005 | 0.0573 | −0.15 |

Order of Cl/Br in those boxes. The strongest wave's share of the occupations' variance, and the correlation beyond a quarter of the box along each axis (a root mean square), are near 0 without long-range order. Both leave out the order that comes from each element's preference for kinds of site, which the next table has, so they are also 0 in a crystal that is fully ordered in that way
| T (K) | Strongest wave | Far along a | Far along b | Far along c |
| --- | --- | --- | --- | --- |
| 40000 | 0.078 | 0.04 | 0.04 | 0.04 |
| 16000 | 0.079 | 0.04 | 0.04 | 0.04 |
| 9000 | 0.079 | 0.04 | 0.04 | 0.04 |
| 6000 | 0.078 | 0.04 | 0.04 | 0.04 |
| 4000 | 0.079 | 0.04 | 0.04 | 0.04 |
| 3000 | 0.079 | 0.04 | 0.04 | 0.04 |
| 2400 | 0.079 | 0.04 | 0.04 | 0.04 |
| 2000 | 0.078 | 0.04 | 0.04 | 0.04 |
| 1700 | 0.079 | 0.04 | 0.04 | 0.04 |
| 1450 | 0.078 | 0.04 | 0.04 | 0.03 |
| 1200 | 0.077 | 0.04 | 0.04 | 0.04 |
| 1050 | 0.078 | 0.04 | 0.04 | 0.04 |
| 900 | 0.077 | 0.04 | 0.04 | 0.04 |
| 780 | 0.077 | 0.04 | 0.04 | 0.04 |
| 680 | 0.077 | 0.04 | 0.04 | 0.04 |
| 600 | 0.075 | 0.04 | 0.04 | 0.04 |
| 520 | 0.074 | 0.04 | 0.04 | 0.04 |
| 450 | 0.074 | 0.04 | 0.04 | 0.04 |
| 390 | 0.072 | 0.04 | 0.04 | 0.04 |
| 340 | 0.071 | 0.04 | 0.04 | 0.04 |
| 300 | 0.069 | 0.04 | 0.04 | 0.04 |
| 260 | 0.067 | 0.04 | 0.04 | 0.04 |
| 225 | 0.065 | 0.04 | 0.04 | 0.04 |
| 195 | 0.063 | 0.04 | 0.04 | 0.04 |
| 170 | 0.061 | 0.04 | 0.04 | 0.03 |
| 164 | 0.060 | 0.04 | 0.04 | 0.03 |
| 158 | 0.059 | 0.03 | 0.03 | 0.03 |
| 152 | 0.059 | 0.03 | 0.04 | 0.03 |
| 145 | 0.057 | 0.03 | 0.03 | 0.04 |
| 139 | 0.057 | 0.03 | 0.03 | 0.03 |
| 133 | 0.056 | 0.03 | 0.03 | 0.03 |
| 125 | 0.053 | 0.03 | 0.03 | 0.03 |
| 120 | 0.053 | 0.03 | 0.03 | 0.03 |
| 114 | 0.051 | 0.03 | 0.03 | 0.03 |
| 105 | 0.049 | 0.03 | 0.03 | 0.03 |
| 101 | 0.048 | 0.03 | 0.03 | 0.03 |
| 90 | 0.045 | 0.03 | 0.03 | 0.03 |
| 75 | 0.040 | 0.03 | 0.03 | 0.03 |
| 62 | 0.036 | 0.02 | 0.02 | 0.02 |
| 50 | 0.031 | 0.02 | 0.02 | 0.02 |
| 40 | 0.030 | 0.02 | 0.02 | 0.02 |

The three sizes side by side, as 2×2×2 / 4×2×2 / 4×4×2 cells, with about 702 / 276 / 100 kept sweeps at each temperature. A larger box whose energy stays above a smaller one's may have fallen out of equilibrium, and its entropy is then too high
| T (K) | Energy (meV/atom) | Heat capacity (k per shared site) | Strongest wave of Cl/Br |
| --- | --- | --- | --- |
| 40000 | 7.79 / 7.80 / 7.79 | 0.00 / 0.00 / 0.00 | 0.17 / 0.15 / 0.08 |
| 16000 | 7.71 / 7.70 / 7.69 | 0.00 / 0.00 / 0.00 | 0.16 / 0.15 / 0.08 |
| 9000 | 7.59 / 7.59 / 7.60 | 0.00 / 0.00 / 0.00 | 0.16 / 0.15 / 0.08 |
| 6000 | 7.45 / 7.44 / 7.46 | 0.00 / 0.00 / 0.00 | 0.16 / 0.15 / 0.08 |
| 4000 | 7.26 / 7.25 / 7.25 | 0.00 / 0.00 / 0.00 | 0.16 / 0.14 / 0.08 |
| 3000 | 7.06 / 7.06 / 7.06 | 0.00 / 0.00 / 0.00 | 0.16 / 0.14 / 0.08 |
| 2400 | 6.85 / 6.87 / 6.87 | 0.01 / 0.01 / 0.01 | 0.16 / 0.14 / 0.08 |
| 2000 | 6.67 / 6.68 / 6.67 | 0.01 / 0.01 / 0.01 | 0.16 / 0.14 / 0.08 |
| 1700 | 6.48 / 6.49 / 6.49 | 0.01 / 0.01 / 0.01 | 0.16 / 0.14 / 0.08 |
| 1450 | 6.22 / 6.25 / 6.25 | 0.02 / 0.02 / 0.02 | 0.16 / 0.14 / 0.08 |
| 1200 | 5.94 / 5.97 / 5.97 | 0.02 / 0.02 / 0.02 | 0.16 / 0.14 / 0.08 |
| 1050 | 5.69 / 5.70 / 5.71 | 0.03 / 0.03 / 0.03 | 0.16 / 0.14 / 0.08 |
| 900 | 5.37 / 5.41 / 5.40 | 0.04 / 0.03 / 0.04 | 0.16 / 0.14 / 0.08 |
| 780 | 5.05 / 5.07 / 5.08 | 0.05 / 0.05 / 0.04 | 0.16 / 0.14 / 0.08 |
| 680 | 4.72 / 4.73 / 4.73 | 0.06 / 0.06 / 0.06 | 0.16 / 0.14 / 0.08 |
| 600 | 4.41 / 4.42 / 4.43 | 0.06 / 0.06 / 0.06 | 0.16 / 0.14 / 0.08 |
| 520 | 4.04 / 4.02 / 4.04 | 0.08 / 0.08 / 0.08 | 0.16 / 0.14 / 0.07 |
| 450 | 3.61 / 3.63 / 3.64 | 0.09 / 0.09 / 0.09 | 0.15 / 0.13 / 0.07 |
| 390 | 3.22 / 3.24 / 3.25 | 0.10 / 0.11 / 0.09 | 0.15 / 0.13 / 0.07 |
| 340 | 2.86 / 2.88 / 2.88 | 0.11 / 0.12 / 0.11 | 0.15 / 0.13 / 0.07 |
| 300 | 2.54 / 2.57 / 2.57 | 0.13 / 0.13 / 0.13 | 0.15 / 0.12 / 0.07 |
| 260 | 2.20 / 2.20 / 2.21 | 0.13 / 0.13 / 0.13 | 0.14 / 0.12 / 0.07 |
| 225 | 1.89 / 1.89 / 1.90 | 0.14 / 0.14 / 0.14 | 0.14 / 0.12 / 0.07 |
| 195 | 1.59 / 1.60 / 1.60 | 0.15 / 0.15 / 0.16 | 0.13 / 0.11 / 0.06 |
| 170 | 1.34 / 1.35 / 1.35 | 0.16 / 0.16 / 0.16 | 0.13 / 0.11 / 0.06 |
| 164 | 1.28 / 1.28 / 1.29 | 0.17 / 0.17 / 0.17 | 0.13 / 0.11 / 0.06 |
| 158 | 1.21 / 1.22 / 1.22 | 0.17 / 0.17 / 0.16 | 0.12 / 0.10 / 0.06 |
| 152 | 1.15 / 1.15 / 1.16 | 0.17 / 0.17 / 0.16 | 0.12 / 0.10 / 0.06 |
| 145 | 1.07 / 1.07 / 1.08 | 0.17 / 0.17 / 0.17 | 0.12 / 0.10 / 0.06 |
| 139 | 1.00 / 1.01 / 1.01 | 0.17 / 0.17 / 0.17 | 0.12 / 0.10 / 0.06 |
| 133 | 0.93 / 0.94 / 0.95 | 0.17 / 0.18 / 0.17 | 0.12 / 0.10 / 0.06 |
| 125 | 0.84 / 0.85 / 0.85 | 0.17 / 0.18 / 0.18 | 0.11 / 0.09 / 0.05 |
| 120 | 0.79 / 0.79 / 0.80 | 0.17 / 0.18 / 0.17 | 0.11 / 0.09 / 0.05 |
| 114 | 0.72 / 0.73 / 0.73 | 0.17 / 0.17 / 0.17 | 0.11 / 0.09 / 0.05 |
| 105 | 0.62 / 0.62 / 0.63 | 0.17 / 0.17 / 0.17 | 0.10 / 0.09 / 0.05 |
| 101 | 0.57 / 0.58 / 0.58 | 0.17 / 0.17 / 0.17 | 0.10 / 0.08 / 0.05 |
| 90 | 0.45 / 0.46 / 0.46 | 0.17 / 0.17 / 0.17 | 0.09 / 0.08 / 0.05 |
| 75 | 0.30 / 0.31 / 0.31 | 0.14 / 0.15 / 0.13 | 0.08 / 0.07 / 0.04 |
| 62 | 0.19 / 0.19 / 0.19 | 0.12 / 0.12 / 0.11 | 0.07 / 0.06 / 0.04 |
| 50 | 0.10 / 0.10 / 0.10 | 0.10 / 0.09 / 0.10 | 0.07 / 0.05 / 0.03 |
| 40 | 0.04 / 0.05 / 0.05 | 0.07 / 0.07 / 0.07 | 0.06 / 0.05 / 0.03 |
